# A search for the first reaction for S2: Sr3V5F26

Its self-consistent runs, the preliminary ones and those for corrections included. Energies and band edges depend on the cutoff and k-points, and different programs and functionals share no zero
| Program | Functional | Cutoff (eV) | Cell | Å³/atom | k-points | Energy (eV) | Pressure (GPa) | Largest force (eV/Å) |
| --- | --- | --- | --- | --- | --- | --- | --- | --- |
| VASP | r2scan+rvv10 (spin) | 500 | V2F8 | 12.833 | 16 | −85.36349 |  | 0.4376 |
| VASP | r2scan+rvv10 (spin) | 600 | V2F8 | 11.940 | 10 | −85.44830 | 0.028 | 0.0085 |
| VASP | r2scan+rvv10 | 500 | V2F8 | 11.940 | 16 | −84.23731 |  | 0.2107 |
| VASP | r2scan+rvv10 (spin) | 500 | V2F8 | 11.940 | 16 | −85.43531 |  | 0.0118 |
| VASP | r2scan+rvv10 (spin) | 500 | V2F8 | 11.940 | 16 | −85.44695 |  | 0.0306 |
| VASP | r2scan+rvv10 (spin) | 500 | V4F16 | 11.940 | 8 | −170.87927 |  | 0.0228 |
| VASP | r2scan+rvv10 (spin) | 500 | V2F8 | 11.940 | 16 | −85.42981 |  | 0.0278 |
| VASP | r2scan+rvv10 (spin) | 500 | V4F16 | 11.940 | 8 | −170.90256 |  | 0.0377 |
| VASP | r2scan+rvv10 (spin) | 500 | V4F16 | 11.940 | 10 | −170.87144 |  | 0.0353 |
| VASP | r2scan+rvv10 (spin) | 500 | V2F8 | 11.940 | 16 | −85.43473 |  | 0.0121 |
| VASP | r2scan+rvv10 (spin) | 600 | V4F16 | 11.940 | 30 | −170.92324 | −0.016 | 0.0388 |
| VASP | r2scan+rvv10 (spin) | 500 | Sr1V1F6 | 12.629 | 12 | −81.25914 |  | 0.1935 |
| VASP | r2scan+rvv10 (spin) | 600 | Sr1V1F6 | 12.429 | 12 | −81.28409 | −0.035 | 0.0107 |
| VASP | r2scan+rvv10 (spin) | 600 | Sr1V1F6 | 12.429 | 60 | −81.28407 | 0.029 | 0.0108 |
| VASP | r2scan+rvv10 | 500 | Sr1V1F6 | 12.429 | 17 | −80.59653 |  | 0.1097 |
| VASP | r2scan+rvv10 (spin) | 500 | Sr1V1F6 | 12.429 | 17 | −81.26892 |  | 0.0099 |
| VASP | r2scan+rvv10 (spin) | 500 | Sr2V2F12 | 12.429 | 10 | −162.53605 |  | 0.0127 |
| VASP | r2scan+rvv10 (spin) | 500 | Sr2V2F12 | 12.429 | 24 | −162.54084 |  | 0.0145 |
| VASP | r2scan+rvv10 (spin) | 500 | Sr1V1F6 | 12.429 | 23 | −81.26947 |  | 0.0100 |
| VASP | r2scan+rvv10 (spin) | 600 | Sr1V1F6 | 12.429 | 38 | −81.28400 | 0.035 | 0.0108 |
| VASP | r2scan+rvv10 (spin) | 500 | Sr1F2 | 16.284 | 10 | −38.01568 |  | 0.0000 |
| VASP | r2scan+rvv10 | 600 | Sr1F2 | 15.960 | 8 | −38.01176 | 0.040 | 0.0000 |
| VASP | r2scan+rvv10 | 600 | Sr1F2 | 15.960 | 22 | −38.01251 | 0.042 | 0.0000 |
| VASP | r2scan+rvv10 (spin) | 500 | V8F40 | 13.393 | 5 | −380.37592 |  | 0.5050 |
| VASP | r2scan+rvv10 | 600 | V8F40 | 12.937 | 4 | −380.45034 | 0.000 | 0.0151 |
| VASP | r2scan+rvv10 | 600 | V8F40 | 12.937 | 15 | −380.45260 | 0.008 | 0.0147 |
| VASP | r2scan+rvv10 (spin) | 500 | V2Sr1O2F8 | 15.479 | 12 | −127.53255 |  | 1.2528 |
| VASP | r2scan+rvv10 | 600 | V2Sr1O2F8 | 14.248 | 8 | −127.69562 | −0.053 | 0.0111 |
| VASP | r2scan+rvv10 | 600 | V2Sr1O2F8 | 14.192 | 8 | −127.69622 | 0.018 | 0.0102 |
| VASP | r2scan+rvv10 | 600 | V2Sr1O2F8 | 14.192 | 42 | −127.69661 | 0.026 | 0.0093 |
